# Phonons of S6 in DFT: Tl4Bi3Sb13

Calculated with VASP (r²SCAN+rVV10) and phonopy.

## The displacements

| Run | Atom | Displacement (Å) | Energy above the undisplaced cell (meV) | Restoring force over displacement (eV/Å²) | Electronic steps |
| --- | --- | --- | --- | --- | --- |
| 1 | Sb 1 | 0.0200 −0.0000 −0.0000 | 1.17 | 4.921 | 13 |
| 2 | Sb 1 | 0.0001 0.0200 0.0002 | 0.91 | 4.959 | 17 |
| 3 | Sb 1 | 0.0001 0.0009 0.0200 | 1.07 | 4.856 | 19 |
| 4 | Sb 2 | 0.0200 −0.0000 −0.0000 | 0.98 | 5.201 | 14 |
| 5 | Sb 2 | 0.0001 0.0200 0.0002 | 0.82 | 5.348 | 16 |
| 6 | Sb 2 | 0.0001 0.0009 0.0200 | 0.99 | 5.197 | 12 |
| 7 | Sb 3 | 0.0200 −0.0000 −0.0000 | 1.12 | 5.051 | 15 |
| 8 | Sb 3 | 0.0001 0.0200 0.0002 | 1.30 | 5.379 | 14 |
| 9 | Sb 3 | 0.0001 0.0009 0.0200 | 1.04 | 5.490 | 16 |
| 10 | Sb 4 | 0.0200 −0.0000 −0.0000 | 0.76 | 4.560 | 14 |
| 11 | Sb 4 | 0.0001 0.0200 0.0002 | 1.46 | 4.290 | 12 |
| 12 | Sb 4 | 0.0001 0.0009 0.0200 | 0.92 | 2.321 | 13 |
| 13 | Sb 5 | 0.0200 −0.0000 −0.0000 | 1.07 | 5.507 | 16 |
| 14 | Sb 5 | 0.0001 0.0200 0.0002 | 1.05 | 5.505 | 14 |
| 15 | Sb 5 | 0.0001 0.0009 0.0200 | 0.46 | 4.367 | 12 |
| 16 | Sb 6 | 0.0200 −0.0000 −0.0000 | 1.00 | 5.258 | 11 |
| 17 | Sb 6 | 0.0001 0.0200 0.0002 | 1.25 | 5.382 | 12 |
| 18 | Sb 6 | 0.0001 0.0009 0.0200 | 1.21 | 4.250 | 14 |
| 19 | Sb 7 | 0.0200 −0.0000 −0.0000 | 1.09 | 5.355 | 15 |
| 20 | Sb 7 | 0.0001 0.0200 0.0002 | 0.94 | 5.373 | 13 |
| 21 | Sb 7 | 0.0001 0.0009 0.0200 | 0.50 | 4.621 | 12 |
| 22 | Sb 8 | 0.0200 −0.0000 −0.0000 | 1.02 | 5.176 | 12 |
| 23 | Sb 8 | 0.0001 0.0200 0.0002 | 1.09 | 5.290 | 15 |
| 24 | Sb 8 | 0.0001 0.0009 0.0200 | 1.21 | 4.299 | 14 |
| 25 | Sb 9 | 0.0200 −0.0000 −0.0000 | 0.92 | 4.749 | 13 |
| 26 | Sb 9 | 0.0001 0.0200 0.0002 | 0.62 | 4.887 | 13 |
| 27 | Sb 9 | 0.0001 0.0009 0.0200 | 0.97 | 4.998 | 16 |
| 28 | Sb 10 | 0.0200 −0.0000 −0.0000 | 1.00 | 5.259 | 14 |
| 29 | Sb 10 | 0.0001 0.0200 0.0002 | 0.89 | 5.337 | 16 |
| 30 | Sb 10 | 0.0001 0.0009 0.0200 | 0.85 | 5.290 | 13 |
| 31 | Sb 11 | 0.0200 −0.0000 −0.0000 | 0.68 | 4.726 | 11 |
| 32 | Sb 11 | 0.0001 0.0200 0.0002 | 1.20 | 4.570 | 15 |
| 33 | Sb 11 | 0.0001 0.0009 0.0200 | 0.95 | 4.705 | 12 |
| 34 | Sb 12 | 0.0200 −0.0000 −0.0000 | 1.28 | 4.753 | 12 |
| 35 | Sb 12 | 0.0001 0.0200 0.0002 | 0.85 | 4.836 | 15 |
| 36 | Sb 12 | 0.0001 0.0009 0.0200 | 0.86 | 4.539 | 16 |
| 37 | Sb 13 | 0.0200 −0.0000 −0.0000 | 0.93 | 4.475 | 12 |
| 38 | Sb 13 | 0.0001 0.0200 0.0002 | 0.42 | 4.551 | 12 |
| 39 | Sb 13 | 0.0001 0.0009 0.0200 | −0.12 | 2.269 | 15 |
| 40 | Sb 14 | 0.0200 −0.0000 −0.0000 | 0.96 | 5.069 | 13 |
| 41 | Sb 14 | 0.0001 0.0200 0.0002 | 1.20 | 5.425 | 15 |
| 42 | Sb 14 | 0.0001 0.0009 0.0200 | 1.22 | 5.408 | 13 |
| 43 | Sb 15 | 0.0200 −0.0000 −0.0000 | 1.03 | 4.632 | 13 |
| 44 | Sb 15 | 0.0001 0.0200 0.0002 | 0.82 | 5.008 | 15 |
| 45 | Sb 15 | 0.0001 0.0009 0.0200 | 1.21 | 4.957 | 14 |
| 46 | Sb 16 | 0.0200 −0.0000 −0.0000 | 1.02 | 5.073 | 15 |
| 47 | Sb 16 | 0.0001 0.0200 0.0002 | 0.91 | 5.288 | 15 |
| 48 | Sb 16 | 0.0001 0.0009 0.0200 | 1.05 | 5.217 | 12 |
| 49 | Sb 17 | 0.0200 −0.0000 −0.0000 | 1.03 | 5.064 | 16 |
| 50 | Sb 17 | 0.0001 0.0200 0.0002 | 1.15 | 5.475 | 15 |
| 51 | Sb 17 | 0.0001 0.0009 0.0200 | 1.21 | 5.490 | 13 |
| 52 | Sb 18 | 0.0200 −0.0000 −0.0000 | 1.07 | 5.347 | 12 |
| 53 | Sb 18 | 0.0001 0.0200 0.0002 | 1.00 | 5.476 | 12 |
| 54 | Sb 18 | 0.0001 0.0009 0.0200 | 0.59 | 4.437 | 12 |
| 55 | Sb 19 | 0.0200 −0.0000 −0.0000 | 1.03 | 5.120 | 16 |
| 56 | Sb 19 | 0.0001 0.0200 0.0002 | 1.26 | 5.169 | 14 |
| 57 | Sb 19 | 0.0001 0.0009 0.0200 | 1.04 | 4.294 | 16 |
| 58 | Sb 20 | 0.0200 −0.0000 −0.0000 | 1.04 | 5.263 | 16 |
| 59 | Sb 20 | 0.0001 0.0200 0.0002 | 0.91 | 5.436 | 11 |
| 60 | Sb 20 | 0.0001 0.0009 0.0200 | 0.43 | 4.369 | 15 |
| 61 | Sb 21 | 0.0200 −0.0000 −0.0000 | 1.00 | 5.082 | 14 |
| 62 | Sb 21 | 0.0001 0.0200 0.0002 | 1.14 | 5.281 | 17 |
| 63 | Sb 21 | 0.0001 0.0009 0.0200 | 1.39 | 4.299 | 16 |
| 64 | Sb 22 | 0.0200 −0.0000 −0.0000 | 0.78 | 5.033 | 14 |
| 65 | Sb 22 | 0.0001 0.0200 0.0002 | 0.69 | 4.759 | 16 |
| 66 | Sb 22 | 0.0001 0.0009 0.0200 | 1.29 | 5.075 | 15 |
| 67 | Sb 23 | 0.0200 −0.0000 −0.0000 | 1.10 | 5.228 | 15 |
| 68 | Sb 23 | 0.0001 0.0200 0.0002 | 0.80 | 5.393 | 12 |
| 69 | Sb 23 | 0.0001 0.0009 0.0200 | 1.09 | 5.266 | 13 |
| 70 | Sb 24 | 0.0200 −0.0000 −0.0000 | 0.52 | 4.946 | 12 |
| 71 | Sb 24 | 0.0001 0.0200 0.0002 | 0.97 | 4.436 | 11 |
| 72 | Sb 24 | 0.0001 0.0009 0.0200 | 0.72 | 4.941 | 17 |
| 73 | Sb 25 | 0.0200 −0.0000 −0.0000 | 1.09 | 4.751 | 15 |
| 74 | Sb 25 | 0.0001 0.0200 0.0002 | 1.13 | 4.822 | 15 |
| 75 | Sb 25 | 0.0001 0.0009 0.0200 | 0.85 | 4.499 | 12 |
| 76 | Sb 26 | 0.0200 −0.0000 −0.0000 | 0.88 | 5.035 | 16 |
| 77 | Sb 26 | 0.0001 0.0200 0.0002 | 1.31 | 5.407 | 12 |
| 78 | Sb 26 | 0.0001 0.0009 0.0200 | 1.17 | 5.548 | 16 |
| 79 | Tl 27 | 0.0200 −0.0000 −0.0000 | 0.36 | 2.265 | 14 |
| 80 | Tl 27 | 0.0001 0.0200 0.0002 | 0.42 | 2.293 | 11 |
| 81 | Tl 27 | 0.0001 0.0009 0.0200 | 0.06 | 1.352 | 15 |
| 82 | Tl 28 | 0.0200 −0.0000 −0.0000 | 0.77 | 2.529 | 13 |
| 83 | Tl 28 | 0.0001 0.0200 0.0002 | 0.35 | 2.013 | 16 |
| 84 | Tl 28 | 0.0001 0.0009 0.0200 | 0.26 | 1.131 | 11 |
| 85 | Tl 29 | 0.0200 −0.0000 −0.0000 | 0.48 | 2.264 | 12 |
| 86 | Tl 29 | 0.0001 0.0200 0.0002 | 0.56 | 2.323 | 13 |
| 87 | Tl 29 | 0.0001 0.0009 0.0200 | 0.39 | 1.355 | 13 |
| 88 | Tl 30 | 0.0200 −0.0000 −0.0000 | 0.18 | 2.601 | 13 |
| 89 | Tl 30 | 0.0001 0.0200 0.0002 | 0.04 | 2.158 | 13 |
| 90 | Tl 30 | 0.0001 0.0009 0.0200 | 0.18 | 1.189 | 12 |
| 91 | Tl 31 | 0.0200 −0.0000 −0.0000 | 0.36 | 2.326 | 15 |
| 92 | Tl 31 | 0.0001 0.0200 0.0002 | 0.52 | 2.276 | 14 |
| 93 | Tl 31 | 0.0001 0.0009 0.0200 | 0.13 | 1.394 | 12 |
| 94 | Tl 32 | 0.0200 −0.0000 −0.0000 | 0.67 | 2.576 | 17 |
| 95 | Tl 32 | 0.0001 0.0200 0.0002 | 0.61 | 2.249 | 15 |
| 96 | Tl 32 | 0.0001 0.0009 0.0200 | 0.19 | 1.218 | 15 |
| 97 | Tl 33 | 0.0200 −0.0000 −0.0000 | 0.51 | 2.237 | 11 |
| 98 | Tl 33 | 0.0001 0.0200 0.0002 | 0.42 | 2.223 | 12 |
| 99 | Tl 33 | 0.0001 0.0009 0.0200 | 0.47 | 1.426 | 12 |
| 100 | Tl 34 | 0.0200 −0.0000 −0.0000 | 0.37 | 2.555 | 15 |
| 101 | Tl 34 | 0.0001 0.0200 0.0002 | 0.55 | 2.074 | 16 |
| 102 | Tl 34 | 0.0001 0.0009 0.0200 | 0.49 | 1.124 | 12 |
| 103 | Bi 35 | 0.0200 −0.0000 −0.0000 | 0.90 | 4.288 | 14 |
| 104 | Bi 35 | 0.0001 0.0200 0.0002 | 1.21 | 4.312 | 14 |
| 105 | Bi 35 | 0.0001 0.0009 0.0200 | 0.71 | 2.328 | 15 |
| 106 | Bi 36 | 0.0200 −0.0000 −0.0000 | 0.99 | 4.168 | 12 |
| 107 | Bi 36 | 0.0001 0.0200 0.0002 | 0.56 | 4.308 | 15 |
| 108 | Bi 36 | 0.0001 0.0009 0.0200 | 0.16 | 2.541 | 13 |
| 109 | Bi 37 | 0.0200 −0.0000 −0.0000 | 0.93 | 4.393 | 12 |
| 110 | Bi 37 | 0.0001 0.0200 0.0002 | 1.40 | 4.340 | 16 |
| 111 | Bi 37 | 0.0001 0.0009 0.0200 | 0.81 | 2.447 | 16 |
| 112 | Bi 38 | 0.0200 −0.0000 −0.0000 | 0.94 | 4.515 | 14 |
| 113 | Bi 38 | 0.0001 0.0200 0.0002 | 1.39 | 4.357 | 16 |
| 114 | Bi 38 | 0.0001 0.0009 0.0200 | 0.50 | 2.441 | 14 |
| 115 | Bi 39 | 0.0200 −0.0000 −0.0000 | 0.98 | 4.270 | 14 |
| 116 | Bi 39 | 0.0001 0.0200 0.0002 | 0.63 | 4.489 | 11 |
| 117 | Bi 39 | 0.0001 0.0009 0.0200 | 0.26 | 2.569 | 14 |
| 118 | Bi 40 | 0.0200 −0.0000 −0.0000 | 1.11 | 4.638 | 15 |
| 119 | Bi 40 | 0.0001 0.0200 0.0002 | 0.48 | 4.723 | 17 |
| 120 | Bi 40 | 0.0001 0.0009 0.0200 | 0.05 | 2.411 | 13 |
| 121 | Sb 1 | −0.0200 0.0000 0.0000 | 0.77 | 4.809 | 15 |
| 122 | Sb 1 | −0.0001 −0.0200 −0.0002 | 1.01 | 4.732 | 14 |
| 123 | Sb 1 | −0.0001 −0.0009 −0.0200 | 0.82 | 4.679 | 14 |
| 124 | Sb 2 | −0.0200 0.0000 0.0000 | 1.06 | 5.060 | 18 |
| 125 | Sb 2 | −0.0001 −0.0200 −0.0002 | 1.33 | 5.358 | 14 |
| 126 | Sb 2 | −0.0001 −0.0009 −0.0200 | 1.12 | 5.398 | 15 |
| 127 | Sb 3 | −0.0200 0.0000 0.0000 | 0.92 | 5.307 | 14 |
| 128 | Sb 3 | −0.0001 −0.0200 −0.0002 | 0.85 | 5.393 | 13 |
| 129 | Sb 3 | −0.0001 −0.0009 −0.0200 | 1.08 | 5.245 | 18 |
| 130 | Sb 4 | −0.0200 0.0000 0.0000 | 1.08 | 4.483 | 12 |
| 131 | Sb 4 | −0.0001 −0.0200 −0.0002 | 0.25 | 4.301 | 13 |
| 132 | Sb 4 | −0.0001 −0.0009 −0.0200 | 0.02 | 2.372 | 11 |
| 133 | Sb 5 | −0.0200 0.0000 0.0000 | 1.05 | 5.234 | 12 |
| 134 | Sb 5 | −0.0001 −0.0200 −0.0002 | 1.10 | 5.321 | 13 |
| 135 | Sb 5 | −0.0001 −0.0009 −0.0200 | 1.23 | 4.187 | 12 |
| 136 | Sb 6 | −0.0200 0.0000 0.0000 | 1.15 | 5.515 | 12 |
| 137 | Sb 6 | −0.0001 −0.0200 −0.0002 | 0.93 | 5.521 | 12 |
| 138 | Sb 6 | −0.0001 −0.0009 −0.0200 | 0.51 | 4.402 | 17 |
| 139 | Sb 7 | −0.0200 0.0000 0.0000 | 0.98 | 5.154 | 12 |
| 140 | Sb 7 | −0.0001 −0.0200 −0.0002 | 1.18 | 5.212 | 11 |
| 141 | Sb 7 | −0.0001 −0.0009 −0.0200 | 1.25 | 4.292 | 11 |
| 142 | Sb 8 | −0.0200 0.0000 0.0000 | 1.10 | 5.495 | 14 |
| 143 | Sb 8 | −0.0001 −0.0200 −0.0002 | 1.04 | 5.411 | 12 |
| 144 | Sb 8 | −0.0001 −0.0009 −0.0200 | 0.53 | 4.509 | 12 |
| 145 | Sb 9 | −0.0200 0.0000 0.0000 | 0.97 | 4.768 | 11 |
| 146 | Sb 9 | −0.0001 −0.0200 −0.0002 | 1.29 | 4.722 | 13 |
| 147 | Sb 9 | −0.0001 −0.0009 −0.0200 | 0.97 | 4.683 | 12 |
| 148 | Sb 10 | −0.0200 0.0000 0.0000 | 1.05 | 5.079 | 12 |
| 149 | Sb 10 | −0.0001 −0.0200 −0.0002 | 1.28 | 5.513 | 12 |
| 150 | Sb 10 | −0.0001 −0.0009 −0.0200 | 1.26 | 5.457 | 17 |
| 151 | Sb 11 | −0.0200 0.0000 0.0000 | 1.19 | 4.789 | 14 |
| 152 | Sb 11 | −0.0001 −0.0200 −0.0002 | 0.65 | 4.764 | 13 |
| 153 | Sb 11 | −0.0001 −0.0009 −0.0200 | 1.02 | 5.087 | 15 |
| 154 | Sb 12 | −0.0200 0.0000 0.0000 | 0.66 | 5.019 | 12 |
| 155 | Sb 12 | −0.0001 −0.0200 −0.0002 | 1.12 | 5.053 | 12 |
| 156 | Sb 12 | −0.0001 −0.0009 −0.0200 | 1.00 | 4.854 | 12 |
| 157 | Sb 13 | −0.0200 0.0000 0.0000 | 0.91 | 4.775 | 12 |
| 158 | Sb 13 | −0.0001 −0.0200 −0.0002 | 1.32 | 4.291 | 12 |
| 159 | Sb 13 | −0.0001 −0.0009 −0.0200 | 1.01 | 2.205 | 13 |
| 160 | Sb 14 | −0.0200 0.0000 0.0000 | 1.12 | 5.343 | 13 |
| 161 | Sb 14 | −0.0001 −0.0200 −0.0002 | 0.94 | 5.240 | 15 |
| 162 | Sb 14 | −0.0001 −0.0009 −0.0200 | 0.89 | 5.143 | 12 |
| 163 | Sb 15 | −0.0200 0.0000 0.0000 | 0.84 | 4.821 | 12 |
| 164 | Sb 15 | −0.0001 −0.0200 −0.0002 | 1.14 | 4.871 | 16 |
| 165 | Sb 15 | −0.0001 −0.0009 −0.0200 | 0.70 | 4.613 | 12 |
| 166 | Sb 16 | −0.0200 0.0000 0.0000 | 0.99 | 5.072 | 11 |
| 167 | Sb 16 | −0.0001 −0.0200 −0.0002 | 1.22 | 5.429 | 12 |
| 168 | Sb 16 | −0.0001 −0.0009 −0.0200 | 1.09 | 5.512 | 12 |
| 169 | Sb 17 | −0.0200 0.0000 0.0000 | 1.00 | 5.141 | 13 |
| 170 | Sb 17 | −0.0001 −0.0200 −0.0002 | 1.03 | 5.404 | 12 |
| 171 | Sb 17 | −0.0001 −0.0009 −0.0200 | 0.93 | 5.281 | 12 |
| 172 | Sb 18 | −0.0200 0.0000 0.0000 | 1.00 | 5.169 | 14 |
| 173 | Sb 18 | −0.0001 −0.0200 −0.0002 | 1.14 | 5.223 | 13 |
| 174 | Sb 18 | −0.0001 −0.0009 −0.0200 | 1.14 | 4.212 | 15 |
| 175 | Sb 19 | −0.0200 0.0000 0.0000 | 1.07 | 5.384 | 15 |
| 176 | Sb 19 | −0.0001 −0.0200 −0.0002 | 0.83 | 5.355 | 15 |
| 177 | Sb 19 | −0.0001 −0.0009 −0.0200 | 0.73 | 4.537 | 12 |
| 178 | Sb 20 | −0.0200 0.0000 0.0000 | 1.00 | 5.059 | 12 |
| 179 | Sb 20 | −0.0001 −0.0200 −0.0002 | 1.21 | 5.212 | 13 |
| 180 | Sb 20 | −0.0001 −0.0009 −0.0200 | 1.29 | 4.246 | 13 |
| 181 | Sb 21 | −0.0200 0.0000 0.0000 | 1.07 | 5.379 | 14 |
| 182 | Sb 21 | −0.0001 −0.0200 −0.0002 | 0.96 | 5.407 | 13 |
| 183 | Sb 21 | −0.0001 −0.0009 −0.0200 | 0.35 | 4.426 | 12 |
| 184 | Sb 22 | −0.0200 0.0000 0.0000 | 1.18 | 4.861 | 12 |
| 185 | Sb 22 | −0.0001 −0.0200 −0.0002 | 1.16 | 4.581 | 16 |
| 186 | Sb 22 | −0.0001 −0.0009 −0.0200 | 0.64 | 4.648 | 13 |
| 187 | Sb 23 | −0.0200 0.0000 0.0000 | 0.94 | 5.096 | 13 |
| 188 | Sb 23 | −0.0001 −0.0200 −0.0002 | 1.38 | 5.450 | 16 |
| 189 | Sb 23 | −0.0001 −0.0009 −0.0200 | 1.06 | 5.542 | 12 |
| 190 | Sb 24 | −0.0200 0.0000 0.0000 | 1.45 | 4.915 | 16 |
| 191 | Sb 24 | −0.0001 −0.0200 −0.0002 | 0.83 | 4.652 | 14 |
| 192 | Sb 24 | −0.0001 −0.0009 −0.0200 | 1.28 | 5.089 | 15 |
| 193 | Sb 25 | −0.0200 0.0000 0.0000 | 0.77 | 4.765 | 12 |
| 194 | Sb 25 | −0.0001 −0.0200 −0.0002 | 0.83 | 5.121 | 12 |
| 195 | Sb 25 | −0.0001 −0.0009 −0.0200 | 0.99 | 4.812 | 17 |
| 196 | Sb 26 | −0.0200 0.0000 0.0000 | 1.16 | 5.264 | 15 |
| 197 | Sb 26 | −0.0001 −0.0200 −0.0002 | 0.83 | 5.337 | 16 |
| 198 | Sb 26 | −0.0001 −0.0009 −0.0200 | 0.98 | 5.219 | 13 |
| 199 | Tl 27 | −0.0200 0.0000 0.0000 | 0.51 | 2.226 | 16 |
| 200 | Tl 27 | −0.0001 −0.0200 −0.0002 | 0.50 | 2.275 | 11 |
| 201 | Tl 27 | −0.0001 −0.0009 −0.0200 | 0.46 | 1.349 | 12 |
| 202 | Tl 28 | −0.0200 0.0000 0.0000 | 0.24 | 2.580 | 15 |
| 203 | Tl 28 | −0.0001 −0.0200 −0.0002 | 0.47 | 2.112 | 11 |
| 204 | Tl 28 | −0.0001 −0.0009 −0.0200 | 0.17 | 1.098 | 12 |
| 205 | Tl 29 | −0.0200 0.0000 0.0000 | 0.41 | 2.236 | 15 |
| 206 | Tl 29 | −0.0001 −0.0200 −0.0002 | 0.37 | 2.334 | 13 |
| 207 | Tl 29 | −0.0001 −0.0009 −0.0200 | 0.12 | 1.276 | 11 |
| 208 | Tl 30 | −0.0200 0.0000 0.0000 | 0.83 | 2.611 | 13 |
| 209 | Tl 30 | −0.0001 −0.0200 −0.0002 | 0.83 | 2.259 | 12 |
| 210 | Tl 30 | −0.0001 −0.0009 −0.0200 | 0.28 | 1.246 | 11 |
| 211 | Tl 31 | −0.0200 0.0000 0.0000 | 0.56 | 2.259 | 15 |
| 212 | Tl 31 | −0.0001 −0.0200 −0.0002 | 0.40 | 2.228 | 16 |
| 213 | Tl 31 | −0.0001 −0.0009 −0.0200 | 0.44 | 1.440 | 12 |
| 214 | Tl 32 | −0.0200 0.0000 0.0000 | 0.35 | 2.613 | 14 |
| 215 | Tl 32 | −0.0001 −0.0200 −0.0002 | 0.27 | 2.203 | 14 |
| 216 | Tl 32 | −0.0001 −0.0009 −0.0200 | 0.28 | 1.181 | 12 |
| 217 | Tl 33 | −0.0200 0.0000 0.0000 | 0.36 | 2.255 | 14 |
| 218 | Tl 33 | −0.0001 −0.0200 −0.0002 | 0.46 | 2.284 | 13 |
| 219 | Tl 33 | −0.0001 −0.0009 −0.0200 | 0.06 | 1.377 | 12 |
| 220 | Tl 34 | −0.0200 0.0000 0.0000 | 0.65 | 2.675 | 12 |
| 221 | Tl 34 | −0.0001 −0.0200 −0.0002 | 0.28 | 2.123 | 16 |
| 222 | Tl 34 | −0.0001 −0.0009 −0.0200 | −0.06 | 1.159 | 15 |
| 223 | Bi 35 | −0.0200 0.0000 0.0000 | 0.82 | 4.281 | 12 |
| 224 | Bi 35 | −0.0001 −0.0200 −0.0002 | 0.50 | 4.488 | 15 |
| 225 | Bi 35 | −0.0001 −0.0009 −0.0200 | 0.19 | 2.443 | 12 |
| 226 | Bi 36 | −0.0200 0.0000 0.0000 | 0.66 | 4.086 | 11 |
| 227 | Bi 36 | −0.0001 −0.0200 −0.0002 | 1.13 | 4.209 | 12 |
| 228 | Bi 36 | −0.0001 −0.0009 −0.0200 | 0.77 | 2.340 | 14 |
| 229 | Bi 37 | −0.0200 0.0000 0.0000 | 0.81 | 4.435 | 13 |
| 230 | Bi 37 | −0.0001 −0.0200 −0.0002 | 0.35 | 4.554 | 15 |
| 231 | Bi 37 | −0.0001 −0.0009 −0.0200 | 0.18 | 2.632 | 20 |
| 232 | Bi 38 | −0.0200 0.0000 0.0000 | 0.82 | 4.423 | 17 |
| 233 | Bi 38 | −0.0001 −0.0200 −0.0002 | 0.36 | 4.627 | 15 |
| 234 | Bi 38 | −0.0001 −0.0009 −0.0200 | 0.46 | 2.446 | 15 |
| 235 | Bi 39 | −0.0200 0.0000 0.0000 | 0.73 | 4.322 | 14 |
| 236 | Bi 39 | −0.0001 −0.0200 −0.0002 | 1.08 | 4.273 | 17 |
| 237 | Bi 39 | −0.0001 −0.0009 −0.0200 | 0.74 | 2.373 | 13 |
| 238 | Bi 40 | −0.0200 0.0000 0.0000 | 0.72 | 4.583 | 15 |
| 239 | Bi 40 | −0.0001 −0.0200 −0.0002 | 1.36 | 4.608 | 12 |
| 240 | Bi 40 | −0.0001 −0.0009 −0.0200 | 0.91 | 2.405 | 14 |

## The run that the report quotes

```
DAV:  10    -0.142593354094E+04   -0.12537E-03   -0.14585E-03 12656   0.376E-01    0.346E-02
DAV:  11    -0.142593357723E+04   -0.36295E-04   -0.45838E-04 13472   0.409E-01    0.193E-02
DAV:  12    -0.142593358160E+04   -0.43692E-05   -0.17798E-04 10976   0.128E-01    0.141E-02
DAV:  13    -0.142593358201E+04   -0.40904E-06   -0.65960E-05  9216   0.145E-01    0.114E-02
DAV:  14    -0.142593357994E+04    0.20684E-05   -0.22921E-05  8328   0.643E-02    0.351E-03
DAV:  15    -0.142593358300E+04   -0.30605E-05   -0.81025E-06  6328   0.433E-02    0.327E-03
DAV:  16    -0.142593358347E+04   -0.46132E-06   -0.24505E-06  4784   0.202E-02
   1 F= -.14259336E+04 E0= -.14259043E+04  d E =-.584692E-01
```

```
  FREE ENERGIE OF THE ION-ELECTRON SYSTEM (eV)
  ---------------------------------------------------
  free  energy   TOTEN  =     -1425.93358347 eV

  energy  without entropy=    -1425.87511423  energy(sigma->0) =    -1425.90434885
 POSITION                                       TOTAL-FORCE (eV/Angst)
 -----------------------------------------------------------------------------------
      7.98408      7.24917      6.45464        -0.005002     -0.004006     -0.000371
      7.98019      7.09076      9.37200         0.001962      0.012880     -0.004642
      7.96499      3.09699     12.55880        -0.004304     -0.010705      0.008268
      1.41921      4.62187      6.14060         0.006647     -0.025423     -0.017980
      1.42236      5.16495      9.48422         0.005955     -0.002297      0.015025
      5.78275      5.02576     12.46600         0.005675     -0.004040     -0.005563
      5.79015      5.16479      9.49767        -0.004854      0.001360      0.017142
      1.41197      5.02219     12.45644        -0.003631      0.004068     -0.004323
      8.00643      2.69022      6.41060         0.000413      0.012164      0.004423
      7.96590      2.47325      9.32632         0.000344      0.008354      0.003600
      3.54398      6.80533      0.07062         0.003709     -0.014520     -0.000101
      3.50453      2.24948      0.05861        -0.014295      0.017236      0.065522
      5.70925      4.89657      0.39684        -0.000713      0.017407      0.025413
      7.97599      7.70635     12.60924         0.005599     -0.007760      0.003241
      3.55252      2.67054      6.43803        -0.002568     -0.000294      0.005591
      3.58511      2.47457      9.35601        -0.002340      0.007962     -0.003486
      3.62105      7.71024     12.59900         0.000579     -0.002953     -0.000303
      5.77415      0.55096      9.44568        -0.001298      0.005475      0.007477
      1.43156      9.63374     12.50309        -0.002116     -0.010369     -0.005883
      1.40075      0.53736      9.46000         0.002980      0.008130      0.017732
      5.80093      9.64707     12.48993        -0.000347     -0.002644     -0.023904
      3.61438      7.26746      6.45363         0.009794      0.007572     -0.011326
      3.60888      7.09198      9.36645        -0.005185      0.012561     -0.008333
      7.86035      2.22587      0.02693         0.016845     -0.004050      0.012499
      7.84414      6.82044      0.08699        -0.001602     -0.004645     -0.003658
      3.59565      3.09667     12.60581         0.008731     -0.014207     -0.107037
      3.17282      4.22719      3.24873         0.000369      0.008393      0.007172
      6.24721      2.87867      3.13225        -0.002942      0.007539     -0.002285
      8.32503      5.33101      3.38419        -0.002703     -0.008711     -0.004331
      0.83923      2.05287      3.24628         0.007516      0.011862      0.005401
      7.58314      8.84301      3.23030         0.001691      0.002329      0.005206
      1.90415      7.50135      3.22450         0.001654     -0.003625      0.001335
      3.90655      0.71523      3.29433        -0.002332     -0.003441     -0.003831
      5.24110      6.68929      3.25107        -0.000436     -0.010530     -0.011785
      5.76137      4.65258      6.08055         0.000210     -0.011970     -0.011853
      1.31761      4.82211      0.42413        -0.006680      0.018670      0.009269
      5.80992      9.27025      6.13014        -0.004786     -0.020779     -0.010206
      1.41386      9.26459      6.12532        -0.000236     -0.021603      0.001667
      5.67326      0.21329      0.36688         0.002487      0.012009      0.009140
      1.33223      0.24479      0.37474        -0.014788      0.012599      0.016079
 -----------------------------------------------------------------------------------
    total drift:                               -0.009756     -0.002660      0.006141
```

## Frequencies at the wave vectors that the supercell holds, in THz
